# A search for the easiest hydrolysis for S1: Ba5Mg4Br18

Its self-consistent runs, the preliminary ones and those for corrections included. Energies and band edges depend on the cutoff and k-points, and different programs and functionals share no zero
| Program | Functional | Cutoff (eV) | Cell | Å³/atom | k-points | Energy (eV) | Pressure (GPa) | Largest force (eV/Å) |
| --- | --- | --- | --- | --- | --- | --- | --- | --- |
| VASP | r2scan+rvv10 (spin) | 500 | Ba4Br8 | 34.482 | 6 | −244.60674 |  | 0.0300 |
| VASP | r2scan+rvv10 | 600 | Ba4Br8 | 33.643 | 6 | −244.63729 | 0.013 | 0.0059 |
| VASP | r2scan+rvv10 | 600 | Ba4Br8 | 33.643 | 16 | −244.64337 | 0.022 | 0.0074 |
| VASP | r2scan+rvv10 (spin) | 500 | Mg1Br2 | 27.920 | 12 | −35.28991 |  | 0.0003 |
| VASP | r2scan+rvv10 | 600 | Mg1Br2 | 26.528 | 9 | −35.29247 | −0.004 | 0.0008 |
| VASP | r2scan+rvv10 | 600 | Mg1Br2 | 26.528 | 38 | −35.30372 | −0.064 | 0.0058 |
| VASP | r2scan+rvv10 (spin) | 500 | Ba4Mg2Br12 | 33.030 | 6 | −315.06217 |  | 0.0301 |
| VASP | r2scan+rvv10 | 600 | Ba4Mg2Br12 | 31.975 | 5 | −315.12003 | 0.022 | 0.0057 |
| VASP | r2scan+rvv10 | 600 | Ba4Mg2Br12 | 31.975 | 14 | −315.12124 | 0.033 | 0.0058 |
| VASP | r2scan+rvv10 | 600 | O1H2 | 650.000 | 1 | −15.06426 | −0.002 | 0.0012 |
| VASP | r2scan+rvv10 | 600 | O1H2 | 650.000 | 1 | −15.06427 | −0.002 | 0.0012 |
| VASP | r2scan+rvv10 | 600 | H1Br1 | 975.000 | 1 | −16.70240 | −0.000 | 0.0005 |
| VASP | r2scan+rvv10 (spin) | 500 | Mg4H4O4Br4 | 15.461 | 10 | −134.94087 |  | 0.1461 |
| VASP | r2scan+rvv10 | 600 | Mg4H4O4Br4 | 14.999 | 6 | −135.00656 | 0.015 | 0.0104 |
| VASP | r2scan+rvv10 | 600 | Mg4H4O4Br4 | 14.999 | 24 | −135.01114 | −0.031 | 0.0102 |
| VASP | r2scan+rvv10 (spin) | 500 | Mg4Br2O6H6 | 12.270 | 11 | −131.67837 |  | 0.1887 |
| VASP | r2scan+rvv10 | 600 | Mg4Br2O6H6 | 11.812 | 8 | −131.74880 | 0.046 | 0.0128 |
| VASP | r2scan+rvv10 | 600 | Mg4Br2O6H6 | 11.812 | 33 | −131.75027 | −0.045 | 0.0138 |
